# Thermal expansion and heat capacity: Co12PbO19, polymorph S8

The nominal charges in Co12PbO19 are Co +3, Pb +2 and O -2.

Thermal expansion and heat capacity of polymorph S8, from harmonic phonons in the learned potential
| At 300 K | Value | Error bar | The bar covers |
| --- | --- | --- | --- |
| Volume expansion, first order (10⁻⁶/K) | 18.1 | ±2.0 | supercell, mesh and strain; the two theories |
| Volume expansion, quasi-harmonic over volume (10⁻⁶/K) | 20.1 | ±2.0 | the two theories; the fit's range |
| Grüneisen parameter, αBV/Cv | 1.12 | ±0.12 | supercell, mesh and strain; the two theories |
| Cp (J/(K mol of atoms)) | 17.53 | ±0.02 | supercell, mesh and strain; the expansion's bar |
| Vibrational entropy (J/(K mol of atoms)) | 14.85 | ±0.01 | supercell, mesh and strain |
| Static bulk modulus (GPa) | 188.3 | ±0.1 | supercell, mesh and strain |
| Bulk modulus, quasi-harmonic over volume (GPa) | 176.9 | ±1.1 | the fit's range |
| Cp (J/(g K)) | 0.460 | ±0.001 | supercell, mesh and strain; the expansion's bar |
| Debye temperature of the hot limit, from the mean square frequency (K) | 866 | not calculated | nothing |

Linear expansion of S8 at 300 K, to first order (10⁻⁶/K)
| Run | Along a | Along b | Along c | Least principal value | Middle | Greatest |
| --- | --- | --- | --- | --- | --- | --- |
| Main | 3.9 | 4.4 | 9.4 | 3.8 | 4.4 | 9.9 |
| Repeated with other settings | 3.7 | 4.2 | 9.8 | 3.7 | 4.2 | 10.3 |

Against temperature
| T (K) | Volume expansion, first order (10⁻⁶/K) | Volume expansion, quasi-harmonic over volume (10⁻⁶/K) | Cp, first order (J/(g K)) | Bulk modulus, quasi-harmonic over volume (GPa) |
| --- | --- | --- | --- | --- |
| 100 | 4.9 | 5.3 | 0.134 | 183.1 |
| 200 | 12.5 | 13.6 | 0.330 | 180.4 |
| 300 | 18.1 | 20.1 | 0.460 | 176.9 |
| 400 | 21.3 | 24.2 | 0.534 | 173.1 |
| 600 | 24.2 | 29.2 | 0.603 | 165.2 |
| 900 | 25.7 | 34.6 | 0.643 | 152.4 |

Sources of the error bar on the first-order volume expansion of S8, added in quadrature
| Source | Arithmetic | Change (10⁻⁶/K) |
| --- | --- | --- |
| supercell, mesh and strain | 18.21 − 18.09 | 0.12 |
| the two theories | 20.05 − 18.09 | 1.96 |

Limits and warnings
No bar covers anharmonicity beyond the quasi-harmonic level or the functional's error.
The potential has no spins, so magnetic order, its heat capacity and its coupling to the lattice are left out.
For Pb in S8 47% of the rms force isn't harmonic at 600 K, so that element's motion is rough from there.
No separate long-range electric term is added to the phonons, so the splitting of longitudinal from transverse optical modes is missing at Γ and rough near it.
Values above room temperature assume that the phase survives. The electrons' heat capacity is left out.

Wall time and hardware
The relaxation and the phonons at rest, under strain and at each volume, with their tests, in the learned potential, for S8 (64 atoms in the cell): 351 s on one H100 and 20 CPU cores, both shared with up to five other calculations.
